# A pull to the peak of the stress for S1: Os5Pd3

Its self-consistent runs, the preliminary ones and those for corrections included. Energies and band edges depend on the cutoff and k-points, and different programs and functionals share no zero
| Program | Functional | Cutoff (eV) | Cell | Å³/atom | k-points | Energy (eV) | Pressure (GPa) | Largest force (eV/Å) |
| --- | --- | --- | --- | --- | --- | --- | --- | --- |
| Our DFT code | r2scan+rvv10 | 500 | Os10Pd6 | 14.204 | 24 | −155852.35775 | −0.003 | 0.0011 |
| Our DFT code | r2scan+rvv10 | 500 | Os10Pd6 | 14.204 | 52 | −155852.38741 | −0.039 | 0.0482 |
| Our DFT code | r2scan+rvv10 | 500 | Os10Pd6 | 14.266 | 33 | −155852.34002 | −0.973 | 0.0008 |
| Our DFT code | r2scan+rvv10 | 500 | Os10Pd6 | 14.469 | 33 | −155852.29362 | −5.369 | 0.0012 |
| Our DFT code | r2scan+rvv10 | 500 | Os10Pd6 | 14.285 | 33 | −155852.34041 | −1.419 | 0.0001 |
| Our DFT code | r2scan+rvv10 | 500 | Os10Pd6 | 14.523 | 33 | −155851.93355 | −4.165 | 0.0086 |
| Our DFT code | r2scan+rvv10 | 500 | Os10Pd6 | 14.556 | 33 | −155851.93467 | −4.877 | 0.0011 |
| Our DFT code | r2scan+rvv10 | 500 | Os10Pd6 | 14.905 | 33 | −155850.86537 | −6.312 | 0.0087 |
| Our DFT code | r2scan+rvv10 | 500 | Os10Pd6 | 14.973 | 33 | −155850.87155 | −7.532 | 0.0063 |
| Our DFT code | r2scan+rvv10 | 500 | Os10Pd6 | 15.379 | 33 | −155850.70474 | 6.222 | 0.0019 |
| Our DFT code | r2scan+rvv10 | 500 | Os10Pd6 | 15.769 | 33 | −155850.91006 | 0.582 | 0.0030 |
| Our DFT code | r2scan+rvv10 | 500 | Os10Pd6 | 15.825 | 33 | −155850.91334 | −0.176 | 0.0026 |
| Our DFT code | r2scan+rvv10 | 500 | Os10Pd6 | 15.830 | 33 | −155850.91333 | −0.271 | 0.0041 |
| Our DFT code | r2scan+rvv10 | 500 | Os10Pd6 | 15.829 | 33 | −155850.91333 | −0.258 | 0.0037 |
| Our DFT code | r2scan+rvv10 | 500 | Os10Pd6 | 14.766 | 33 | −155851.45909 | −6.654 | 0.0054 |
| Our DFT code | r2scan+rvv10 | 500 | Os10Pd6 | 14.758 | 33 | −155851.45927 | −6.481 | 0.0072 |
| Our DFT code | r2scan+rvv10 | 500 | Os10Pd6 | 15.177 | 33 | −155850.80803 | 4.588 | 0.0020 |
| Our DFT code | r2scan+rvv10 | 500 | Os10Pd6 | 15.485 | 33 | −155850.93969 | 0.230 | 0.0028 |
| Our DFT code | r2scan+rvv10 | 500 | Os10Pd6 | 15.534 | 33 | −155850.94208 | −0.423 | 0.0031 |
| Our DFT code | r2scan+rvv10 | 500 | Os10Pd6 | 15.537 | 33 | −155850.94209 | −0.497 | 0.0039 |
| Our DFT code | r2scan+rvv10 | 500 | Os10Pd6 | 15.536 | 33 | −155850.94210 | −0.480 | 0.0037 |
| Our DFT code | r2scan+rvv10 | 500 | Os10Pd6 | 14.866 | 33 | −155851.17672 | −7.129 | 0.0018 |
| Our DFT code | r2scan+rvv10 | 500 | Os10Pd6 | 15.079 | 33 | −155850.54972 | −7.687 | 0.0065 |
| Our DFT code | r2scan+rvv10 | 500 | Os10Pd6 | 15.091 | 33 | −155850.54983 | −7.931 | 0.0053 |
